# Charges and bonding: KSe5Br3N4O3, polymorph S4

Calculated with VASP (r²SCAN+rVV10, r²SCAN and HSE06).

The nominal charges in KSe5Br3N4O3 are K +1, Se +4, Br -1, N -3 and O -2.

Charges and bonding of KSe5Br3N4O3 in polymorph S4
Structure: S4 (P1), 32 atoms
Method: Bader basins of the density in r²SCAN with rVV10, by critic2

Bader charges (e) and basin volumes (Å³), as each element's mean (± is the change with lighter settings and to HSE06, and at least 0.01)
K: +0.87 ± 0.01, nominal charge +1, volume 20.6
Se: +0.65 ± 0.02, nominal charge +4, volume 26.8, sites from -0.02 to +1.96
Br: -0.32 ± 0.01, nominal charge -1, volume 39.5, sites from -0.55 to -0.21
N: -0.01 ± 0.01, nominal charge -3, volume 19.6, sites from -0.04 to +0.02
O: -1.04 ± 0.02, nominal charge -2, volume 17.5, sites from -1.09 to -0.98
Nominal charges are assumed with the formula, for every polymorph alike, and need not be this structure's oxidation states

Hirshfeld charges (e), as each element's mean
K +0.17, Se +0.18, Br -0.10, N +0.01, O -0.28

Least density on the line between neighbours (e/Å³), as a mean, with their mean distance and the ELF there
N–N: 4.81 at 1.10 Å, ELF 0.87
Se–O: 1.35 at 1.74 Å, ELF 0.72
Se–Se: 0.75 at 2.30 Å, ELF 0.77
Se–Br: 0.60 at 2.42 Å, ELF 0.68
K–O: 0.10 at 2.82 Å, ELF 0.03
K–Br: 0.05 at 3.51 Å, ELF 0.02
K–Se: 0.05 at 3.52 Å, ELF 0.02
K–N: 0.04 at 3.13 Å, ELF 0.01

Range of the smooth density's electrostatic energy at the nuclei, among each element's sites (eV; not core levels: no exchange, correlation or one-centre terms)
K 0.37, Se 2.89, Br 1.21, N 0.81, O 1.82

Wall time and hardware
Rough PBE steps, only to start the orbitals (for the charges), in VASP at 600 eV, 32 atoms of S4 (P1), 8 k-points, 128 bands: 159 s on 16 CPU cores (AMD EPYC)
r²SCAN+rVV10, self-consistent (for the charges), in VASP at 600 eV, 32 atoms of S4 (P1), 8 k-points, 128 bands: 285 s on 16 CPU cores (AMD EPYC)
r²SCAN+rVV10, ELF of converged orbitals (for the charges), in VASP at 600 eV, 32 atoms of S4 (P1), 8 k-points, 128 bands: 9 s on 16 CPU cores (AMD EPYC)
Rough PBE steps, only to start the orbitals (for the charges' error bars), in VASP at 500 eV, 32 atoms of S4 (P1), 4 k-points, 127 bands: 53 s on 16 CPU cores (Intel(R) Xeon(R) Processor @ 2.80GHz)
r²SCAN, self-consistent (for the charges' error bars), in VASP at 500 eV, 32 atoms of S4 (P1), 4 k-points, 127 bands: 104 s on 16 CPU cores (Intel(R) Xeon(R) Processor @ 2.80GHz)
HSE06, self-consistent from converged r²SCAN orbitals (for the charges' error bars), in VASP at 500 eV, 32 atoms of S4 (P1), 4 k-points, 120 bands: 559 s on 16 CPU cores (Intel(R) Xeon(R) Processor @ 2.80GHz)
Bader basins in critic2, 32 atoms of S4 (P1), grid 120×144×160: 10.4 s with 16 CPU threads (AMD EPYC)
Hirshfeld charges in critic2, 32 atoms of S4 (P1), grid 120×144×160: 15.1 s with 16 CPU threads (AMD EPYC)
